# A shear to the peak of the stress for F1: Na3Li3In3Ga3Cu4C4

Its self-consistent runs, the preliminary ones and those for corrections included. Energies and band edges depend on the program, functional, cutoff and k-points. This build of our DFT code has its own zero of energy, so its totals and levels can't be compared with an earlier build's, and its gaps can differ too
| Program | Functional | Cutoff (eV) | Cell | Å³/atom | k-points | Energy (eV) | Pressure (GPa) | Largest force (eV/Å) |
| --- | --- | --- | --- | --- | --- | --- | --- | --- |
| Our DFT code | r2scan+rvv10 | 500 | Na9Li9Cu12In9Ga9C12 | 16.719 | 22 | −2042.03525 | −0.003 | 0.0065 |
| Our DFT code | r2scan+rvv10 | 500 | Na9Li9Cu12In9Ga9C12 | 16.719 | 58 | −2042.03982 | −0.015 | 0.0304 |
| Our DFT code | r2scan+rvv10 | 500 | Na9Li9Cu12In9Ga9C12 | 16.719 | 42 | −2042.02999 | −0.020 | 0.0010 |
| Our DFT code | r2scan+rvv10 | 500 | Na9Li9Cu12In9Ga9C12 | 16.886 | 42 | −2041.99903 | −0.499 | 0.0010 |
| Our DFT code | r2scan+rvv10 | 500 | Na9Li9Cu12In9Ga9C12 | 16.886 | 42 | −2042.00510 | −0.506 | 0.0007 |
| Our DFT code | r2scan+rvv10 | 500 | Na9Li9Cu12In9Ga9C12 | 16.886 | 42 | −2042.00947 | −0.411 | 0.0011 |
| Our DFT code | r2scan+rvv10 | 500 | Na9Li9Cu12In9Ga9C12 | 16.719 | 42 | −2042.02762 | −0.032 | 0.0006 |
| Our DFT code | r2scan+rvv10 | 500 | Na9Li9Cu12In9Ga9C12 | 16.719 | 42 | −2042.02527 | −0.022 | 0.0017 |
| Our DFT code | r2scan+rvv10 | 500 | Na9Li9Cu12In9Ga9C12 | 16.713 | 42 | −2042.03072 | −0.001 | 0.0010 |
| Our DFT code | r2scan+rvv10 | 500 | Na9Li9Cu12In9Ga9C12 | 16.694 | 42 | −2041.88966 | 0.089 | 0.0009 |
| Our DFT code | r2scan+rvv10 | 500 | Na9Li9Cu12In9Ga9C12 | 16.722 | 42 | −2041.90074 | −0.004 | 0.0007 |
| Our DFT code | r2scan+rvv10 | 500 | Na9Li9Cu12In9Ga9C12 | 16.735 | 42 | −2041.50180 | 0.061 | 0.0015 |
| Our DFT code | r2scan+rvv10 | 500 | Na9Li9Cu12In9Ga9C12 | 16.759 | 42 | −2041.50251 | 0.001 | 0.0005 |
| Our DFT code | r2scan+rvv10 | 500 | Na9Li9Cu12In9Ga9C12 | 16.796 | 42 | −2040.88179 | 0.063 | 0.0007 |
| Our DFT code | r2scan+rvv10 | 500 | Na9Li9Cu12In9Ga9C12 | 16.824 | 42 | −2040.88109 | 0.001 | 0.0014 |
| Our DFT code | r2scan+rvv10 | 500 | Na9Li9Cu12In9Ga9C12 | 16.889 | 42 | −2040.09640 | 0.139 | 0.0004 |
| Our DFT code | r2scan+rvv10 | 500 | Na9Li9Cu12In9Ga9C12 | 16.949 | 42 | −2040.11715 | 0.038 | 0.0009 |
| Our DFT code | r2scan+rvv10 | 500 | Na9Li9Cu12In9Ga9C12 | 16.983 | 42 | −2040.11967 | −0.012 | 0.0015 |
| Our DFT code | r2scan+rvv10 | 500 | Na9Li9Cu12In9Ga9C12 | 16.980 | 42 | −2040.11802 | −0.001 | 0.0005 |
| Our DFT code | r2scan+rvv10 | 500 | Na9Li9Cu12In9Ga9C12 | 17.134 | 42 | −2040.46161 | −0.625 | 0.0006 |
| Our DFT code | r2scan+rvv10 | 500 | Na9Li9Cu12In9Ga9C12 | 16.808 | 42 | −2040.68393 | −0.165 | 0.0005 |
| Our DFT code | r2scan+rvv10 | 500 | Na9Li9Cu12In9Ga9C12 | 16.715 | 42 | −2040.71577 | 0.170 | 0.0009 |
| Our DFT code | r2scan+rvv10 | 500 | Na9Li9Cu12In9Ga9C12 | 16.440 | 42 | −2040.70627 | 0.524 | 0.0012 |
| Our DFT code | r2scan+rvv10 | 500 | Na9Li9Cu12In9Ga9C12 | 16.732 | 42 | −2040.76909 | −0.115 | 0.0014 |
| Our DFT code | r2scan+rvv10 | 500 | Na9Li9Cu12In9Ga9C12 | 16.692 | 42 | −2040.77739 | −0.015 | 0.0009 |
| Our DFT code | r2scan+rvv10 | 500 | Na9Li9Cu12In9Ga9C12 | 16.639 | 42 | −2040.78376 | 0.082 | 0.0008 |
| Our DFT code | r2scan+rvv10 | 500 | Na9Li9Cu12In9Ga9C12 | 16.672 | 42 | −2040.78565 | 0.003 | 0.0012 |
| Our DFT code | r2scan+rvv10 | 500 | Na9Li9Cu12In9Ga9C12 | 16.672 | 42 | −2040.78588 | −0.000 | 0.0011 |
| Our DFT code | r2scan+rvv10 | 500 | Na9Li9Cu12In9Ga9C12 | 16.902 | 42 | −2040.50395 | −0.047 | 0.0012 |
| Our DFT code | r2scan+rvv10 | 500 | Na9Li9Cu12In9Ga9C12 | 16.878 | 42 | −2040.50348 | −0.023 | 0.0016 |
| Our DFT code | r2scan+rvv10 | 500 | Na9Li9Cu12In9Ga9C12 | 16.861 | 42 | −2040.50159 | 0.002 | 0.0024 |
| Our DFT code | r2scan+rvv10 | 500 | Na9Li9Cu12In9Ga9C12 | 17.057 | 42 | −2040.39245 | −0.164 | 0.0003 |
| Our DFT code | r2scan+rvv10 | 500 | Na9Li9Cu12In9Ga9C12 | 16.898 | 42 | −2040.55234 | −0.164 | 0.0007 |
| Our DFT code | r2scan+rvv10 | 500 | Na9Li9Cu12In9Ga9C12 | 16.864 | 42 | −2040.57986 | −0.034 | 0.0014 |
| Our DFT code | r2scan+rvv10 | 500 | Na9Li9Cu12In9Ga9C12 | 16.833 | 42 | −2040.60127 | −0.015 | 0.0007 |
| Our DFT code | r2scan+rvv10 | 500 | Na9Li9Cu12In9Ga9C12 | 16.789 | 42 | −2040.57854 | 0.008 | 0.0008 |
| Our DFT code | r2scan+rvv10 | 500 | Na9Li9Cu12In9Ga9C12 | 16.815 | 42 | −2040.60922 | −0.031 | 0.0007 |
| Our DFT code | r2scan+rvv10 | 500 | Na9Li9Cu12In9Ga9C12 | 16.781 | 42 | −2040.61882 | 0.032 | 0.0005 |
| Our DFT code | r2scan+rvv10 | 500 | Na9Li9Cu12In9Ga9C12 | 16.782 | 42 | −2040.62226 | 0.019 | 0.0017 |
| Our DFT code | r2scan+rvv10 | 500 | Na9Li9Cu12In9Ga9C12 | 16.791 | 42 | −2040.62251 | 0.002 | 0.0009 |
| Our DFT code | r2scan+rvv10 | 500 | Na9Li9Cu12In9Ga9C12 | 16.792 | 42 | −2040.62258 | −0.002 | 0.0008 |
| Our DFT code | r2scan+rvv10 | 500 | Na9Li9Cu12In9Ga9C12 | 16.842 | 42 | −2040.69639 | 0.002 | 0.0013 |
| Our DFT code | r2scan+rvv10 | 500 | Na9Li9Cu12In9Ga9C12 | 16.921 | 42 | −2040.30219 | −0.019 | 0.0007 |
| Our DFT code | r2scan+rvv10 | 500 | Na9Li9Cu12In9Ga9C12 | 16.903 | 42 | −2040.30298 | −0.012 | 0.0005 |
| Our DFT code | r2scan+rvv10 | 500 | Na9Li9Cu12In9Ga9C12 | 16.879 | 42 | −2040.29906 | 0.002 | 0.0019 |
| Our DFT code | r2scan+rvv10 | 500 | Na9Li9Cu12In9Ga9C12 | 16.885 | 42 | −2040.29904 | −0.000 | 0.0015 |
